# Carrier masses: AlCrGaAgBr8O, polymorph S87

The nominal charges in AlCrGaAgBr8O are Al +3, Cr +3, Ga +3, Ag +1, Br -1 and O -2.

Band edges (VASP, r²SCAN+U without spin–orbit coupling; interpolated by BoltzTraP2)
| State | Share that it stands for at 300 K | k-points | Valence top (eV) | Conduction bottom (eV) | Gap (eV) | Fit's miss at held-out points (meV) |
| --- | --- | --- | --- | --- | --- | --- |
| S87 | 1.00 | 76 | −0.056 | 1.846 | 1.903 | 0.6 |

Spins
U − J is 2.3 eV on Cr d, as fixed by matching HSE06's moment in this compound. The moments were started parallel, as in the lowest of the calculated orders that fit this cell, and the cell ended with 6.0 μB. That state is kept at every temperature. That parts the two spins' edges by 53 meV for holes and over 1.2 eV for electrons. Once heat disorders the moments both spins would count alike, which can double a band's effective density of states and add up to (k/e) ln 2 to the size of its Seebeck coefficient.

Effective masses at 300 K and a net doping of 10¹⁷ per cm³, in mₑ (BoltzTraP2; the conductivity mass is the harmonic mean of three perpendicular axes; k and [u v w], a lattice direction within 8°, refer to the cell that was run, which may be oblique and unlike the conventional one, and directions in round brackets are Cartesian in its frame; ± is the largest change with a tenth of the k-points left out)
| State | Carriers | Edge at k | Valleys there, with spin | Band's width (eV) | Conductivity mass | Lightest | Heaviest | Density-of-states mass |
| --- | --- | --- | --- | --- | --- | --- | --- | --- |
| S87 | holes | (0, 0.5, 0) | 1 | 0.13 | 9.15 ± 0.07 | 3.8 along [1 0 0] | over 30 along (0.01, 0.95, 0.33) | 6.5 |
| S87 | electrons | (0.5, 0, 0.5) | 1 | 0.15 | 6.12 ± 0.01 | 2.0 along [0 1 0] | over 30 along (−0.13, 0.05, 0.99) | 5.7 |

The undoped crystal, with the gap for atoms at rest as these bands have it
| State | T (K) | Gap (eV) | N_c (per cm³) | N_v (per cm³) | Carriers of each kind (per cm³) |
| --- | --- | --- | --- | --- | --- |
| S87 | 300 | 1.90 | 3.4×10²⁰ | 4.1×10²⁰ | 39000 |
| S87 | 600 | 1.90 | 6.3×10²⁰ | 1.0×10²¹ | 8.2×10¹² |
| S87 | 900 | 1.90 | 8.9×10²⁰ | 1.6×10²¹ | 5.7×10¹⁵ |

No mobility from the Boltzmann equation
For holes and electrons: Moments that heat has disordered would scatter the carriers and change their bands, which this calculation leaves out.

Wall time and hardware
VASP, r²SCAN+U, the density and the bands at 76 k-points, with their fit; 26 atoms; 1566 s on 60 CPUs (AMD EPYC)
BoltzTraP2, four fits of the bands with their transport sums; 26 atoms; 8 s on 4 CPUs (AMD EPYC)
BoltzTraP2, one fit with the sums for the Hall factor; 26 atoms; 12 s on 16 CPUs (AMD EPYC)
